# Thermodynamic integration for F2-1: Al2ZnW3O13

Its self-consistent runs, the preliminary ones and those for corrections included. Energies and band edges depend on the cutoff and k-points, and different programs and functionals share no zero
| Program | Functional | Cutoff (eV) | Cell | Å³/atom | k-points | Energy (eV) | Pressure (GPa) | Largest force (eV/Å) |
| --- | --- | --- | --- | --- | --- | --- | --- | --- |
| VASP | r2scan+rvv10 | 600 | Zn2Al4W6O26 | 11.398 | 14 | −607.72267 | −0.106 | 0.0585 |
| VASP | r2scan+rvv10 | 600 | Zn2Al4W6O26 | 14.959 | 7 | −591.65075 | 1.830 | 5.9445 |
| VASP | r2scan+rvv10 | 600 | Zn4Al8W12O52 | 12.236 | 4 | −1193.93809 | −2.311 | 7.0721 |
| VASP | r2scan+rvv10 | 600 | Zn4Al8W12O52 | 18.440 | 4 | −1170.01649 | −4.265 | 18.4207 |
| VASP | r2scan+rvv10 | 600 | Zn4Al8W12O52 | 11.450 | 6 | −1210.36984 | 0.207 | 3.3657 |
| VASP | r2scan+rvv10 | 600 | Zn2Al4W6O26 | 17.489 | 7 | −579.29847 | −3.974 | 11.9111 |
| VASP | r2scan+rvv10 | 600 | Zn4Al8W12O52 | 16.390 | 4 | −1170.40313 | −2.329 | 10.9826 |
| VASP | r2scan+rvv10 | 600 | Zn4Al8W12O52 | 12.182 | 4 | −1194.12013 | −4.946 | 8.7092 |
| VASP | r2scan+rvv10 | 600 | Zn4Al8W12O52 | 11.701 | 6 | −1203.50114 | −2.186 | 6.1337 |
| VASP | r2scan+rvv10 | 600 | Zn2Al4W6O26 | 19.241 | 7 | −587.23432 | −2.518 | 10.0937 |
| VASP | r2scan+rvv10 | 600 | Zn4Al8W12O52 | 11.869 | 4 | −1202.06098 | −3.026 | 6.6679 |
| VASP | r2scan+rvv10 | 600 | Zn4Al8W12O52 | 11.614 | 4 | −1210.04899 | −0.062 | 3.9160 |
| VASP | r2scan+rvv10 | 600 | Zn4Al8W12O52 | 11.529 | 6 | −1207.02028 | 3.326 | 4.0208 |
| VASP | r2scan+rvv10 | 600 | Zn2Al4W6O26 | 16.198 | 7 | −585.59762 | −1.090 | 12.0969 |
